# Self-consistent phonons for F1-1: SrLi2ThO4

Its self-consistent runs, the preliminary ones and those for corrections included. Energies and band edges depend on the cutoff and k-points, and different programs and functionals share no zero. A gap that is reported also takes in k-points off these meshes
| Program | Functional | Cutoff (eV) | Cell | Å³/atom | k-points | Energy (eV) | Band edges on its mesh (eV) | Pressure (GPa) | Largest force (eV/Å) |
| --- | --- | --- | --- | --- | --- | --- | --- | --- | --- |
| Our DFT code | r2scan+rvv10 | 500 | Li4Sr2Th2O8 | 12.860 | 26 | −38983.81686 | 8.1706 12.7224 | −0.299 | 0.0231 |
| Our DFT code | r2scan+rvv10 | 500 | Li4Sr2Th2O8 | 12.834 | 26 | −38983.81767 | 8.1947 12.7550 | 0.002 | 0.0059 |
| Our DFT code | r2scan+rvv10 | 500 | Li4Sr2Th2O8 | 12.834 | 101 | −38983.81769 | 8.1948 12.7550 | 0.002 | 0.0059 |
| Our DFT code | r2scan+rvv10 | 500 | Li4Sr2Th2O8 | 12.834 | 13 | −38983.81745 | 8.1948 12.7550 | 0.002 | 0.0058 |
| Our DFT code | r2scan+rvv10 | 500 | Li8Sr4Th4O16 | 12.987 | 7 | −77965.72636 | 8.1318 12.5037 | −0.892 | 2.3528 |
| Our DFT code | r2scan+rvv10 | 500 | Li8Sr4Th4O16 | 12.987 | 7 | −77966.20677 | 8.0701 12.4753 | −0.562 | 2.1451 |
| Our DFT code | r2scan+rvv10 | 500 | Li8Sr4Th4O16 | 12.987 | 7 | −77966.28222 | 8.1644 12.4971 | 0.119 | 1.6615 |
| Our DFT code | r2scan+rvv10 | 500 | Li8Sr4Th4O16 | 12.987 | 7 | −77965.91982 | 8.2657 12.4591 | 1.434 | 2.3248 |
| Our DFT code | r2scan+rvv10 | 500 | Li8Sr4Th4O16 | 12.987 | 7 | −77966.26803 | 8.1308 12.4712 | −0.148 | 1.4729 |
| Our DFT code | r2scan+rvv10 | 500 | Li8Sr4Th4O16 | 12.987 | 7 | −77966.26407 | 8.1272 12.4253 | −0.308 | 2.1471 |
| Our DFT code | r2scan+rvv10 | 500 | Li8Sr4Th4O16 | 12.987 | 7 | −77966.12962 | 8.1224 12.5004 | −0.899 | 2.0894 |
| Our DFT code | r2scan+rvv10 | 500 | Li8Sr4Th4O16 | 12.987 | 7 | −77965.98401 | 8.1248 12.4531 | −0.285 | 1.7923 |
| Our DFT code | r2scan+rvv10 | 500 | Li8Sr4Th4O16 | 12.987 | 7 | −77966.15408 | 8.1053 12.4883 | 0.038 | 2.3229 |
| Our DFT code | r2scan+rvv10 | 500 | Li8Sr4Th4O16 | 12.987 | 7 | −77965.89921 | 7.9902 12.5310 | −0.108 | 2.0144 |
| Our DFT code | r2scan+rvv10 | 500 | Li8Sr4Th4O16 | 12.987 | 7 | −77965.98570 | 8.1461 12.3778 | −0.002 | 2.7091 |
| Our DFT code | r2scan+rvv10 | 500 | Li8Sr4Th4O16 | 12.987 | 7 | −77966.22003 | 8.0500 12.4719 | −1.151 | 2.0000 |
| Our DFT code | r2scan+rvv10 | 500 | Li8Sr4Th4O16 | 12.987 | 7 | −77966.29593 | 8.1194 12.4925 | −1.019 | 1.6593 |
| Our DFT code | r2scan+rvv10 | 500 | Li8Sr4Th4O16 | 12.987 | 7 | −77966.28585 | 8.1316 12.4164 | −0.909 | 1.9421 |
